# Tests for magnetic moments: K3AgSe2O6

The nominal charges in K3AgSe2O6 are K +1, Ag +1, Se +4 and O -2.

Our DFT code, spin-polarised r²SCAN, polymorph F1 (state F1-1), seeded moments: parallel (some lines and columns)
Crystal: 24 atoms, lattice volume = 422.023 Å³
Starting moments: Σ|m| = 24 μB on 24 of 24 sites
SCF iter   1: F=-53173.004308 eV  dr2=5.10e1  M=0.000 μB ∫|m|=3.494 μB
SCF iter   2: F=-53189.112989 eV  dr2=2.05e1  M=0.000 μB ∫|m|=2.609 μB
SCF iter  10: F=-53199.066428 eV  dr2=1.73e-5  M=0.000 μB ∫|m|=0.110 μB
SCF iter  18: F=-53199.067003 eV  dr2=3.65e-11  M=0.000 μB ∫|m|=0.000 μB
SCF converged after 18 iterations
Magnetization: 0.0000 μB (114.0000 up, 114.0000 down)
Absolute magnetization: 0.0000 μB (∫|ρ↑−ρ↓|, with the PAW one-centre terms)
E sigma→0 (E₀):  -53199.067003 eV

Our DFT code, spin-polarised r²SCAN, polymorph F1 (state F1-1), seeded moments: opposed 1 (some lines and columns)
Crystal: 24 atoms, lattice volume = 422.023 Å³
Starting moments: Σ|m| = 24 μB on 24 of 24 sites
SCF iter   1: F=-53172.635093 eV  dr2=5.09e1  M=0.000 μB ∫|m|=3.982 μB
SCF iter   2: F=-53188.878514 eV  dr2=2.04e1  M=0.000 μB ∫|m|=3.131 μB
SCF iter  10: F=-53199.065894 eV  dr2=3.66e-5  M=0.000 μB ∫|m|=0.144 μB
SCF iter  19: F=-53199.067003 eV  dr2=2.65e-11  M=0.000 μB ∫|m|=0.000 μB
SCF converged after 19 iterations
Magnetization: 0.0000 μB (114.0000 up, 114.0000 down)
Absolute magnetization: 0.0000 μB (∫|ρ↑−ρ↓|, with the PAW one-centre terms)
E sigma→0 (E₀):  -53199.067003 eV

Our DFT code, spin-polarised r²SCAN, polymorph F1 (state F1-1), seeded moments: opposed 2 (some lines and columns)
Crystal: 24 atoms, lattice volume = 422.023 Å³
Starting moments: Σ|m| = 24 μB on 24 of 24 sites
SCF iter   1: F=-53172.824757 eV  dr2=5.07e1  M=0.000 μB ∫|m|=3.724 μB
SCF iter   2: F=-53188.943670 eV  dr2=2.04e1  M=0.000 μB ∫|m|=2.958 μB
SCF iter  10: F=-53199.065896 eV  dr2=4.06e-5  M=0.000 μB ∫|m|=0.143 μB
SCF iter  19: F=-53199.067003 eV  dr2=2.19e-11  M=0.000 μB ∫|m|=0.000 μB
SCF converged after 19 iterations
Magnetization: 0.0000 μB (114.0000 up, 114.0000 down)
Absolute magnetization: 0.0000 μB (∫|ρ↑−ρ↓|, with the PAW one-centre terms)
E sigma→0 (E₀):  -53199.067003 eV

Our DFT code, spin-polarised r²SCAN, polymorph F3 (state F3-1), seeded moments: parallel (some lines and columns)
Crystal: 24 atoms, lattice volume = 411.932 Å³
Starting moments: Σ|m| = 24 μB on 24 of 24 sites
SCF iter   1: F=-53173.687154 eV  dr2=4.98e1  M=0.000 μB ∫|m|=3.503 μB
SCF iter   2: F=-53189.687603 eV  dr2=1.99e1  M=0.000 μB ∫|m|=2.599 μB
SCF iter  10: F=-53198.999629 eV  dr2=1.54e-5  M=0.000 μB ∫|m|=0.098 μB
SCF iter  18: F=-53199.000097 eV  dr2=4.26e-11  M=0.000 μB ∫|m|=0.000 μB
SCF converged after 18 iterations
Magnetization: 0.0000 μB (114.0000 up, 114.0000 down)
Absolute magnetization: 0.0000 μB (∫|ρ↑−ρ↓|, with the PAW one-centre terms)
E sigma→0 (E₀):  -53199.000097 eV

Our DFT code, spin-polarised r²SCAN, polymorph F3 (state F3-1), seeded moments: opposed 1 (some lines and columns)
Crystal: 24 atoms, lattice volume = 411.932 Å³
Starting moments: Σ|m| = 24 μB on 24 of 24 sites
SCF iter   1: F=-53173.069269 eV  dr2=4.99e1  M=0.000 μB ∫|m|=4.199 μB
SCF iter   2: F=-53189.412062 eV  dr2=1.99e1  M=0.000 μB ∫|m|=3.246 μB
SCF iter  10: F=-53198.999418 eV  dr2=2.21e-5  M=0.000 μB ∫|m|=0.111 μB
SCF iter  19: F=-53199.000097 eV  dr2=2.25e-11  M=0.000 μB ∫|m|=0.000 μB
SCF converged after 19 iterations
Magnetization: 0.0000 μB (114.0000 up, 114.0000 down)
Absolute magnetization: 0.0000 μB (∫|ρ↑−ρ↓|, with the PAW one-centre terms)
E sigma→0 (E₀):  -53199.000097 eV

Our DFT code, spin-polarised r²SCAN, polymorph F3 (state F3-1), seeded moments: opposed 2 (some lines and columns)
Crystal: 24 atoms, lattice volume = 411.932 Å³
Starting moments: Σ|m| = 24 μB on 24 of 24 sites
SCF iter   1: F=-53173.133467 eV  dr2=4.99e1  M=0.000 μB ∫|m|=3.949 μB
SCF iter   2: F=-53189.458067 eV  dr2=1.99e1  M=0.000 μB ∫|m|=3.075 μB
SCF iter  10: F=-53198.999372 eV  dr2=1.84e-5  M=0.000 μB ∫|m|=0.114 μB
SCF iter  19: F=-53199.000097 eV  dr2=2.39e-11  M=0.000 μB ∫|m|=0.000 μB
SCF converged after 19 iterations
Magnetization: 0.0000 μB (114.0000 up, 114.0000 down)
Absolute magnetization: 0.0000 μB (∫|ρ↑−ρ↓|, with the PAW one-centre terms)
E sigma→0 (E₀):  -53199.000097 eV

Our DFT code, spin-polarised r²SCAN, polymorph S21, seeded moments: parallel (some lines and columns)
Crystal: 24 atoms, lattice volume = 408.785 Å³
Starting moments: Σ|m| = 24 μB on 24 of 24 sites
SCF iter   1: F=-53176.943726 eV  dr2=4.54e1  M=0.000 μB ∫|m|=3.496 μB
SCF iter   2: F=-53190.296274 eV  dr2=1.90e1  M=0.000 μB ∫|m|=2.596 μB
SCF iter  10: F=-53198.912470 eV  dr2=2.03e-5  M=0.000 μB ∫|m|=0.076 μB
SCF iter  18: F=-53198.912762 eV  dr2=3.91e-11  M=0.000 μB ∫|m|=0.000 μB
SCF converged after 18 iterations
Magnetization: 0.0000 μB (114.0000 up, 114.0000 down)
Absolute magnetization: 0.0000 μB (∫|ρ↑−ρ↓|, with the PAW one-centre terms)
E sigma→0 (E₀):  -53198.912762 eV

Our DFT code, spin-polarised r²SCAN, polymorph S21, seeded moments: opposed 1 (some lines and columns)
Crystal: 24 atoms, lattice volume = 408.785 Å³
Starting moments: Σ|m| = 24 μB on 24 of 24 sites
SCF iter   1: F=-53176.495092 eV  dr2=4.53e1  M=0.000 μB ∫|m|=4.048 μB
SCF iter   2: F=-53190.042061 eV  dr2=1.89e1  M=0.000 μB ∫|m|=3.179 μB
SCF iter  10: F=-53198.912222 eV  dr2=4.94e-5  M=0.000 μB ∫|m|=0.097 μB
SCF iter  19: F=-53198.912762 eV  dr2=2.17e-11  M=0.000 μB ∫|m|=0.000 μB
SCF converged after 19 iterations
Magnetization: 0.0000 μB (114.0000 up, 114.0000 down)
Absolute magnetization: 0.0000 μB (∫|ρ↑−ρ↓|, with the PAW one-centre terms)
E sigma→0 (E₀):  -53198.912762 eV

Our DFT code, spin-polarised r²SCAN, polymorph S21, seeded moments: opposed 2 (some lines and columns)
Crystal: 24 atoms, lattice volume = 408.785 Å³
Starting moments: Σ|m| = 24 μB on 24 of 24 sites
SCF iter   1: F=-53176.543370 eV  dr2=4.53e1  M=0.000 μB ∫|m|=3.842 μB
SCF iter   2: F=-53190.066366 eV  dr2=1.89e1  M=0.000 μB ∫|m|=3.023 μB
SCF iter  10: F=-53198.912183 eV  dr2=4.39e-5  M=0.000 μB ∫|m|=0.100 μB
SCF iter  19: F=-53198.912762 eV  dr2=2.16e-11  M=0.000 μB ∫|m|=0.000 μB
SCF converged after 19 iterations
Magnetization: 0.0000 μB (114.0000 up, 114.0000 down)
Absolute magnetization: 0.0000 μB (∫|ρ↑−ρ↓|, with the PAW one-centre terms)
E sigma→0 (E₀):  -53198.912762 eV

Our DFT code, spin-polarised r²SCAN, polymorph S22, seeded moments: parallel (some lines and columns)
Crystal: 24 atoms, lattice volume = 416.736 Å³
Starting moments: Σ|m| = 24 μB on 24 of 24 sites
SCF iter   1: F=-53176.907562 eV  dr2=4.50e1  M=0.000 μB ∫|m|=3.534 μB
SCF iter   2: F=-53190.654634 eV  dr2=1.84e1  M=0.000 μB ∫|m|=2.626 μB
SCF iter  10: F=-53198.969452 eV  dr2=1.73e-5  M=0.000 μB ∫|m|=0.101 μB
SCF iter  18: F=-53198.969935 eV  dr2=1.72e-11  M=0.000 μB ∫|m|=0.000 μB
SCF converged after 18 iterations
Magnetization: 0.0000 μB (114.0000 up, 114.0000 down)
Absolute magnetization: 0.0000 μB (∫|ρ↑−ρ↓|, with the PAW one-centre terms)
E sigma→0 (E₀):  -53198.969935 eV

Our DFT code, spin-polarised r²SCAN, polymorph S22, seeded moments: opposed 1 (some lines and columns)
Crystal: 24 atoms, lattice volume = 416.736 Å³
Starting moments: Σ|m| = 24 μB on 24 of 24 sites
SCF iter   1: F=-53176.461717 eV  dr2=4.50e1  M=0.000 μB ∫|m|=4.071 μB
SCF iter   2: F=-53190.402652 eV  dr2=1.83e1  M=0.000 μB ∫|m|=3.195 μB
SCF iter  10: F=-53198.969149 eV  dr2=2.97e-5  M=0.000 μB ∫|m|=0.119 μB
SCF iter  19: F=-53198.969935 eV  dr2=1.71e-11  M=0.000 μB ∫|m|=0.000 μB
SCF converged after 19 iterations
Magnetization: 0.0000 μB (114.0000 up, 114.0000 down)
Absolute magnetization: 0.0000 μB (∫|ρ↑−ρ↓|, with the PAW one-centre terms)
E sigma→0 (E₀):  -53198.969935 eV

Our DFT code, spin-polarised r²SCAN, polymorph S22, seeded moments: opposed 2 (some lines and columns)
Crystal: 24 atoms, lattice volume = 416.736 Å³
Starting moments: Σ|m| = 24 μB on 24 of 24 sites
SCF iter   1: F=-53176.575013 eV  dr2=4.49e1  M=0.000 μB ∫|m|=3.907 μB
SCF iter   2: F=-53190.446014 eV  dr2=1.83e1  M=0.000 μB ∫|m|=3.083 μB
SCF iter  10: F=-53198.969092 eV  dr2=3.34e-5  M=0.000 μB ∫|m|=0.125 μB
SCF iter  19: F=-53198.969935 eV  dr2=2.29e-11  M=0.000 μB ∫|m|=0.000 μB
SCF converged after 19 iterations
Magnetization: 0.0000 μB (114.0000 up, 114.0000 down)
Absolute magnetization: 0.0000 μB (∫|ρ↑−ρ↓|, with the PAW one-centre terms)
E sigma→0 (E₀):  -53198.969935 eV

Our DFT code, spin-polarised r²SCAN, polymorph S25, seeded moments: parallel (some lines and columns)
Crystal: 24 atoms, lattice volume = 412.265 Å³
Starting moments: Σ|m| = 24 μB on 24 of 24 sites
SCF iter   1: F=-53176.710129 eV  dr2=4.54e1  M=0.000 μB ∫|m|=3.517 μB
SCF iter   2: F=-53190.482756 eV  dr2=1.86e1  M=0.000 μB ∫|m|=2.609 μB
SCF iter  10: F=-53198.911827 eV  dr2=1.52e-5  M=0.000 μB ∫|m|=0.103 μB
SCF iter  18: F=-53198.912334 eV  dr2=3.19e-11  M=0.000 μB ∫|m|=0.000 μB
SCF converged after 18 iterations
Magnetization: 0.0000 μB (114.0000 up, 114.0000 down)
Absolute magnetization: 0.0000 μB (∫|ρ↑−ρ↓|, with the PAW one-centre terms)
E sigma→0 (E₀):  -53198.912334 eV

Our DFT code, spin-polarised r²SCAN, polymorph S25, seeded moments: opposed 1 (some lines and columns)
Crystal: 24 atoms, lattice volume = 412.265 Å³
Starting moments: Σ|m| = 24 μB on 24 of 24 sites
SCF iter   1: F=-53176.222842 eV  dr2=4.53e1  M=0.000 μB ∫|m|=4.100 μB
SCF iter   2: F=-53190.222572 eV  dr2=1.85e1  M=0.000 μB ∫|m|=3.211 μB
SCF iter  10: F=-53198.911497 eV  dr2=2.53e-5  M=0.000 μB ∫|m|=0.123 μB
SCF iter  19: F=-53198.912334 eV  dr2=1.63e-11  M=0.000 μB ∫|m|=0.000 μB
SCF converged after 19 iterations
Magnetization: 0.0000 μB (114.0000 up, 114.0000 down)
Absolute magnetization: 0.0000 μB (∫|ρ↑−ρ↓|, with the PAW one-centre terms)
E sigma→0 (E₀):  -53198.912334 eV

Our DFT code, spin-polarised r²SCAN, polymorph S25, seeded moments: opposed 2 (some lines and columns)
Crystal: 24 atoms, lattice volume = 412.265 Å³
Starting moments: Σ|m| = 24 μB on 24 of 24 sites
SCF iter   1: F=-53176.356872 eV  dr2=4.52e1  M=0.000 μB ∫|m|=3.754 μB
SCF iter   2: F=-53190.285167 eV  dr2=1.85e1  M=0.000 μB ∫|m|=2.942 μB
SCF iter  10: F=-53198.911303 eV  dr2=3.04e-5  M=0.000 μB ∫|m|=0.138 μB
SCF iter  19: F=-53198.912334 eV  dr2=2.26e-11  M=0.000 μB ∫|m|=0.000 μB
SCF converged after 19 iterations
Magnetization: 0.0000 μB (114.0000 up, 114.0000 down)
Absolute magnetization: 0.0000 μB (∫|ρ↑−ρ↓|, with the PAW one-centre terms)
E sigma→0 (E₀):  -53198.912334 eV

Our DFT code, spin-polarised r²SCAN, polymorph S28, seeded moments: parallel (some lines and columns)
Crystal: 36 atoms, lattice volume = 637.677 Å³
Starting moments: Σ|m| = 36 μB on 36 of 36 sites
SCF iter   1: F=-79756.812268 eV  dr2=7.97e1  M=0.000 μB ∫|m|=5.253 μB
SCF iter   2: F=-79783.128441 eV  dr2=3.16e1  M=0.000 μB ∫|m|=3.909 μB
SCF iter  10: F=-79798.565726 eV  dr2=3.18e-5  M=0.000 μB ∫|m|=0.143 μB
SCF iter  18: F=-79798.566393 eV  dr2=1.22e-10  M=0.000 μB ∫|m|=0.000 μB
SCF converged after 18 iterations
Magnetization: 0.0000 μB (171.0000 up, 171.0000 down)
Absolute magnetization: 0.0001 μB (∫|ρ↑−ρ↓|, with the PAW one-centre terms)
E sigma→0 (E₀):  -79798.566393 eV

Our DFT code, spin-polarised r²SCAN, polymorph S28, seeded moments: opposed 1 (some lines and columns)
Crystal: 36 atoms, lattice volume = 637.677 Å³
Starting moments: Σ|m| = 36 μB on 36 of 36 sites
SCF iter   1: F=-79756.109295 eV  dr2=7.96e1  M=0.000 μB ∫|m|=6.013 μB
SCF iter   2: F=-79782.834914 eV  dr2=3.14e1  M=0.000 μB ∫|m|=4.734 μB
SCF iter  10: F=-79798.565054 eV  dr2=5.49e-5  M=0.000 μB ∫|m|=0.190 μB
SCF iter  19: F=-79798.566393 eV  dr2=3.74e-11  M=0.000 μB ∫|m|=0.000 μB
SCF converged after 19 iterations
Magnetization: 0.0000 μB (171.0000 up, 171.0000 down)
Absolute magnetization: 0.0000 μB (∫|ρ↑−ρ↓|, with the PAW one-centre terms)
E sigma→0 (E₀):  -79798.566393 eV

Our DFT code, spin-polarised r²SCAN, polymorph S28, seeded moments: opposed 2 (some lines and columns)
Crystal: 36 atoms, lattice volume = 637.677 Å³
Starting moments: Σ|m| = 36 μB on 36 of 36 sites
SCF iter   1: F=-79756.068719 eV  dr2=7.98e1  M=0.000 μB ∫|m|=5.806 μB
SCF iter   2: F=-79782.888967 eV  dr2=3.14e1  M=0.000 μB ∫|m|=4.552 μB
SCF iter  10: F=-79798.565097 eV  dr2=4.79e-5  M=0.000 μB ∫|m|=0.186 μB
SCF iter  19: F=-79798.566393 eV  dr2=4.00e-11  M=0.000 μB ∫|m|=0.000 μB
SCF converged after 19 iterations
Magnetization: 0.0000 μB (171.0000 up, 171.0000 down)
Absolute magnetization: 0.0000 μB (∫|ρ↑−ρ↓|, with the PAW one-centre terms)
E sigma→0 (E₀):  -79798.566393 eV

Our DFT code, spin-polarised r²SCAN, polymorph S36, seeded moments: parallel (some lines and columns)
Crystal: 24 atoms, lattice volume = 411.971 Å³
Starting moments: Σ|m| = 24 μB on 24 of 24 sites
SCF iter   1: F=-53177.067314 eV  dr2=4.52e1  M=0.000 μB ∫|m|=3.491 μB
SCF iter   2: F=-53190.351985 eV  dr2=1.89e1  M=0.000 μB ∫|m|=2.594 μB
SCF iter  10: F=-53198.890891 eV  dr2=2.08e-5  M=0.000 μB ∫|m|=0.078 μB
SCF iter  18: F=-53198.891200 eV  dr2=3.72e-11  M=0.000 μB ∫|m|=0.000 μB
SCF converged after 18 iterations
Magnetization: 0.0000 μB (114.0000 up, 114.0000 down)
Absolute magnetization: 0.0000 μB (∫|ρ↑−ρ↓|, with the PAW one-centre terms)
E sigma→0 (E₀):  -53198.891200 eV

Our DFT code, spin-polarised r²SCAN, polymorph S36, seeded moments: opposed 1 (some lines and columns)
Crystal: 24 atoms, lattice volume = 411.971 Å³
Starting moments: Σ|m| = 24 μB on 24 of 24 sites
SCF iter   1: F=-53176.661218 eV  dr2=4.51e1  M=0.000 μB ∫|m|=3.982 μB
SCF iter   2: F=-53190.099306 eV  dr2=1.88e1  M=0.000 μB ∫|m|=3.144 μB
SCF iter  10: F=-53198.890603 eV  dr2=4.95e-5  M=0.000 μB ∫|m|=0.103 μB
SCF iter  19: F=-53198.891200 eV  dr2=2.45e-11  M=0.000 μB ∫|m|=0.000 μB
SCF converged after 19 iterations
Magnetization: 0.0000 μB (114.0000 up, 114.0000 down)
Absolute magnetization: 0.0000 μB (∫|ρ↑−ρ↓|, with the PAW one-centre terms)
E sigma→0 (E₀):  -53198.891200 eV

Our DFT code, spin-polarised r²SCAN, polymorph S36, seeded moments: opposed 2 (some lines and columns)
Crystal: 24 atoms, lattice volume = 411.971 Å³
Starting moments: Σ|m| = 24 μB on 24 of 24 sites
SCF iter   1: F=-53176.698059 eV  dr2=4.51e1  M=0.000 μB ∫|m|=3.692 μB
SCF iter   2: F=-53190.136989 eV  dr2=1.88e1  M=0.000 μB ∫|m|=2.900 μB
SCF iter  10: F=-53198.890568 eV  dr2=5.19e-5  M=0.000 μB ∫|m|=0.104 μB
SCF iter  19: F=-53198.891200 eV  dr2=2.11e-11  M=0.000 μB ∫|m|=0.000 μB
SCF converged after 19 iterations
Magnetization: 0.0000 μB (114.0000 up, 114.0000 down)
Absolute magnetization: 0.0000 μB (∫|ρ↑−ρ↓|, with the PAW one-centre terms)
E sigma→0 (E₀):  -53198.891200 eV

Our DFT code, spin-polarised r²SCAN, polymorph S377 (state S370), seeded moments: parallel (some lines and columns)
Crystal: 24 atoms, lattice volume = 416.896 Å³
Starting moments: Σ|m| = 24 μB on 24 of 24 sites
SCF iter   1: F=-53171.536768 eV  dr2=5.29e1  M=0.000 μB ∫|m|=3.505 μB
SCF iter   2: F=-53188.198192 eV  dr2=2.14e1  M=0.000 μB ∫|m|=2.611 μB
SCF iter  10: F=-53198.757504 eV  dr2=2.01e-5  M=0.000 μB ∫|m|=0.097 μB
SCF iter  18: F=-53198.757968 eV  dr2=4.75e-11  M=0.000 μB ∫|m|=0.000 μB
SCF converged after 18 iterations
Magnetization: 0.0000 μB (114.0000 up, 114.0000 down)
Absolute magnetization: 0.0000 μB (∫|ρ↑−ρ↓|, with the PAW one-centre terms)
E sigma→0 (E₀):  -53198.757968 eV

Our DFT code, spin-polarised r²SCAN, polymorph S377 (state S370), seeded moments: opposed 1 (some lines and columns)
Crystal: 24 atoms, lattice volume = 416.896 Å³
Starting moments: Σ|m| = 24 μB on 24 of 24 sites
SCF iter   1: F=-53171.172371 eV  dr2=5.28e1  M=0.000 μB ∫|m|=3.997 μB
SCF iter   2: F=-53187.958478 eV  dr2=2.14e1  M=0.000 μB ∫|m|=3.138 μB
SCF iter  10: F=-53198.757167 eV  dr2=4.65e-5  M=0.000 μB ∫|m|=0.120 μB
SCF iter  19: F=-53198.757968 eV  dr2=2.32e-11  M=0.000 μB ∫|m|=0.000 μB
SCF converged after 19 iterations
Magnetization: 0.0000 μB (114.0000 up, 114.0000 down)
Absolute magnetization: 0.0000 μB (∫|ρ↑−ρ↓|, with the PAW one-centre terms)
E sigma→0 (E₀):  -53198.757968 eV

Our DFT code, spin-polarised r²SCAN, polymorph S377 (state S370), seeded moments: opposed 2 (some lines and columns)
Crystal: 24 atoms, lattice volume = 416.896 Å³
Starting moments: Σ|m| = 24 μB on 24 of 24 sites
SCF iter   1: F=-53171.381205 eV  dr2=5.26e1  M=0.000 μB ∫|m|=3.845 μB
SCF iter   2: F=-53188.028513 eV  dr2=2.14e1  M=0.000 μB ∫|m|=3.047 μB
SCF iter  10: F=-53198.757108 eV  dr2=4.18e-5  M=0.000 μB ∫|m|=0.126 μB
SCF iter  19: F=-53198.757968 eV  dr2=2.05e-11  M=0.000 μB ∫|m|=0.000 μB
SCF converged after 19 iterations
Magnetization: 0.0000 μB (114.0000 up, 114.0000 down)
Absolute magnetization: 0.0000 μB (∫|ρ↑−ρ↓|, with the PAW one-centre terms)
E sigma→0 (E₀):  -53198.757968 eV

Our DFT code, spin-polarised r²SCAN, polymorph S39, seeded moments: parallel (some lines and columns)
Crystal: 36 atoms, lattice volume = 627.282 Å³
Starting moments: Σ|m| = 36 μB on 36 of 36 sites
SCF iter   1: F=-79758.612479 eV  dr2=7.73e1  M=0.000 μB ∫|m|=5.282 μB
SCF iter   2: F=-79783.130914 eV  dr2=3.14e1  M=0.000 μB ∫|m|=3.933 μB
SCF iter  10: F=-79798.375628 eV  dr2=3.79e-5  M=0.000 μB ∫|m|=0.175 μB
SCF iter  18: F=-79798.376603 eV  dr2=1.28e-10  M=0.000 μB ∫|m|=0.000 μB
SCF converged after 18 iterations
Magnetization: 0.0000 μB (171.0000 up, 171.0000 down)
Absolute magnetization: 0.0001 μB (∫|ρ↑−ρ↓|, with the PAW one-centre terms)
E sigma→0 (E₀):  -79798.376603 eV

Our DFT code, spin-polarised r²SCAN, polymorph S39, seeded moments: opposed 1 (some lines and columns)
Crystal: 36 atoms, lattice volume = 627.282 Å³
Starting moments: Σ|m| = 36 μB on 36 of 36 sites
SCF iter   1: F=-79757.898820 eV  dr2=7.73e1  M=0.000 μB ∫|m|=6.082 μB
SCF iter   2: F=-79782.803194 eV  dr2=3.13e1  M=0.000 μB ∫|m|=4.763 μB
SCF iter  10: F=-79798.375218 eV  dr2=3.34e-5  M=0.000 μB ∫|m|=0.195 μB
SCF iter  19: F=-79798.376603 eV  dr2=4.01e-11  M=0.000 μB ∫|m|=0.000 μB
SCF converged after 19 iterations
Magnetization: 0.0000 μB (171.0000 up, 171.0000 down)
Absolute magnetization: 0.0000 μB (∫|ρ↑−ρ↓|, with the PAW one-centre terms)
E sigma→0 (E₀):  -79798.376603 eV

Our DFT code, spin-polarised r²SCAN, polymorph S39, seeded moments: opposed 2 (some lines and columns)
Crystal: 36 atoms, lattice volume = 627.282 Å³
Starting moments: Σ|m| = 36 μB on 36 of 36 sites
SCF iter   1: F=-79758.089200 eV  dr2=7.71e1  M=0.000 μB ∫|m|=5.724 μB
SCF iter   2: F=-79782.842895 eV  dr2=3.13e1  M=0.000 μB ∫|m|=4.504 μB
SCF iter  10: F=-79798.375041 eV  dr2=3.69e-5  M=0.000 μB ∫|m|=0.207 μB
SCF iter  19: F=-79798.376603 eV  dr2=3.90e-11  M=0.000 μB ∫|m|=0.000 μB
SCF converged after 19 iterations
Magnetization: 0.0000 μB (171.0000 up, 171.0000 down)
Absolute magnetization: 0.0000 μB (∫|ρ↑−ρ↓|, with the PAW one-centre terms)
E sigma→0 (E₀):  -79798.376603 eV
